# Carrier masses: TaVCu18As3PO24, polymorph F1

The nominal charges in TaVCu18As3PO24 are Ta +5, V +5, Cu +1, As +5, P +5 and O -2.

Band edges (VASP, r²SCAN without spin–orbit coupling; interpolated by BoltzTraP2)
| State | Share that it stands for at 300 K | k-points | Valence top (eV) | Conduction bottom (eV) | Gap (eV) | Fit's miss at held-out points (meV) |
| --- | --- | --- | --- | --- | --- | --- |
| F1-1 | 0.47 | 112 | 3.928 | 4.828 | 0.899 | 1.6 |
| F1-7 | 0.47 | 112 | 3.911 | 4.849 | 0.938 | 1.5 |

Effective masses at 300 K and a net doping of 10¹⁷ per cm³, in mₑ (BoltzTraP2; the conductivity mass is the harmonic mean of three perpendicular axes; k and [u v w], a lattice direction within 8°, refer to the cell that was run, which may be oblique and unlike the conventional one, and directions in round brackets are Cartesian in its frame; ± is the largest change with a tenth of the k-points left out)
| State | Carriers | Edge's character in the run that relaxed the cell | Edge at k | Valleys there, with spin | Band's width (eV) | Conductivity mass | Lightest | Heaviest | Density-of-states mass |
| --- | --- | --- | --- | --- | --- | --- | --- | --- | --- |
| F1-1 | holes | Cu d 77%, O p 17% | (0.333, −0.333, −0.333), in a valley that is flat to 2 meV as far as (0.5, 0.5, 0.5) | 2 | 0.14 | 6.35 ± 0.06 | 3.4 along [1 1 0] | 21 along [2 −1 1] | 8.6 |
| F1-1 | electrons | Cu d 54%, O p 14%, O s 12% | (0, 0, 0) | 2 | 0.43 | 1.43 ± 0.01 | 1.1 along (0.79, 0.53, −0.30) | 2.3 along [1 −1 1] | 1.4 |
| F1-7 | holes | Cu d 76%, O p 16% | (0.167, −0.167, 0.333), in a valley that is flat to 3 meV as far as (0, 0, 0.5) | 2 | 0.10 | 10.9 ± 0.1 | 6.5 along [1 2 −2] | over 30 along (0.72, −0.54, −0.44) | 9.5 |
| F1-7 | electrons | Cu d 53%, O p 14%, O s 12% | (0, 0, 0) | 2 | 0.43 | 1.47 ± 0.01 | 1.1 along (0.33, −0.66, 0.68) | 3.1 along [1 −1 −1] | 1.5 |

The undoped crystal, with the gap for atoms at rest (for F1-1, widened by 1.10 eV, as the dielectric-dependent hybrid of r²SCAN widens it; for F1-7, widened by 1.09 eV, as the dielectric-dependent hybrid of r²SCAN widens it)
| State | T (K) | Gap (eV) | N_c (per cm³) | N_v (per cm³) | Carriers of each kind (per cm³) |
| --- | --- | --- | --- | --- | --- |
| F1-1 | 300 | 2.00 | 4.1×10¹⁹ | 6.3×10²⁰ | 2800 |
| F1-1 | 600 | 2.00 | 1.3×10²⁰ | 1.6×10²¹ | 1.9×10¹² |
| F1-1 | 900 | 2.00 | 2.8×10²⁰ | 2.7×10²¹ | 2.3×10¹⁵ |
| F1-7 | 300 | 2.03 | 4.7×10¹⁹ | 7.3×10²⁰ | 1800 |
| F1-7 | 600 | 2.03 | 1.5×10²⁰ | 1.8×10²¹ | 1.6×10¹² |
| F1-7 | 900 | 2.03 | 3.2×10²⁰ | 3.0×10²¹ | 2.1×10¹⁵ |

The doped crystal at 300 K with one time between collisions (none for a conductivity mass over 3, and no Hall factor across an axis with such a mass)
| State | Carriers | Hall factor at 10¹⁷, for a field along the lightest, middle and heaviest axes |
| --- | --- | --- |
| F1-1 | electrons | 1.01, 1.01, 1.00 |
| F1-7 | electrons | none, none, 1.00 |

Means over the polymorph's orderings, by the shares that they stand for at 300 K
| Quantity | Mean | Least | Most | Share covered |
| --- | --- | --- | --- | --- |
| Holes' conductivity mass (mₑ) | 8.63 ± 0.07 | 6.35 | 10.9 | 0.94 |
| Electrons' conductivity mass (mₑ) | 1.45 ± 0.01 | 1.43 | 1.47 | 0.94 |

No mobility from the Boltzmann equation
For holes in F1-1 and F1-7: The holes' conductivity mass is over 3 electron masses, so they would go only about an atomic spacing between collisions, and band transport doesn't describe them.
For electrons in F1-1 and F1-7: It would need the static permittivity and the elastic constants of each such cell from DFT.

Wall time and hardware
VASP, r²SCAN, the density and the bands at 112 k-points, with their fit; 48 atoms; 5601 s on 16 CPUs (AMD EPYC)
BoltzTraP2, four fits of the bands with their transport sums; 48 atoms; 22 s on 4 CPUs (AMD EPYC)
BoltzTraP2, one fit with the sums for the Hall factor; 48 atoms; 15 s on 16 CPUs (AMD EPYC)
